# HSE06 under pressure for S1: YMnCNO3

Its self-consistent runs, the preliminary ones and those for corrections included. Energies and band edges depend on the cutoff and k-points, and different programs and functionals share no zero. A gap that is reported also takes in k-points off these meshes
| Program | Functional | Cutoff (eV) | Cell | Å³/atom | k-points | Energy (eV) | Band edges on its mesh (eV) | Pressure (GPa) | Largest force (eV/Å) |
| --- | --- | --- | --- | --- | --- | --- | --- | --- | --- |
| Our DFT code | r2scan+rvv10 (spin) | 500 | Y4Mn4C4O12N4 | 12.362 | 61 | −40435.52063 | 8.8553 11.2520 | −0.382 | 0.0013 |
| Our DFT code | r2scan+rvv10 (spin) | 500 | Y4Mn4C4O12N4 | 12.486 | 61 | −40435.50034 | 8.7079 11.0936 | −1.294 | 0.0014 |
| Our DFT code | r2scan+rvv10 (spin) | 500 | Y4Mn4C4O12N4 | 12.486 | 61 | −40435.48549 | 8.6732 11.0939 | −1.575 | 0.0013 |
| Our DFT code | r2scan+rvv10 (spin) | 500 | Y4Mn4C4O12N4 | 12.486 | 61 | −40435.49469 | 8.6821 11.1141 | −1.614 | 0.0014 |
| Our DFT code | r2scan+rvv10 (spin) | 500 | Y4Mn4C4O12N4 | 12.362 | 61 | −40435.51205 | 8.8531 11.2426 | −0.210 | 0.0016 |
| Our DFT code | r2scan+rvv10 (spin) | 500 | Y4Mn4C4O12N4 | 12.362 | 61 | −40435.50964 | 8.8491 11.2418 | −0.297 | 0.0013 |
| Our DFT code | r2scan+rvv10 (spin) | 500 | Y4Mn4C4O12N4 | 12.362 | 61 | −40435.51443 | 8.8382 11.2377 | −0.491 | 0.0015 |
| Our DFT code | r2scan+rvv10 (spin) | 500 | Y4Mn4C4O12N4 | 12.117 | 61 | −40435.49214 | 9.1734 11.5549 | 1.759 | 0.0014 |
| Our DFT code | r2scan+rvv10 (spin) | 500 | Y4Mn4C4O12N4 | 12.612 | 61 | −40435.46102 | 8.5423 10.9433 | −2.311 | 0.0007 |
| Our DFT code | r2scan+rvv10 (spin) | 500 | Y4Mn4C4O12N4 | 12.117 | 61 | −40435.49220 | 9.1728 11.5541 | 1.753 | 0.0019 |
| Our DFT code | r2scan+rvv10 (spin) | 500 | Y4Mn4C4O12N4 | 12.612 | 61 | −40435.46099 | 8.5426 10.9441 | −2.309 | 0.0008 |
| Our DFT code | hse06 (spin) | 500 | Y4Mn4C4O12N4 | 12.362 | 11 | −40367.17369 | 7.8343 11.8032 |  |  |
| Our DFT code | r2scan+rvv10 (spin) | 500 | Y4Mn4C4O12N4 | 12.117 | 61 | −40435.49220 | 9.1729 11.5541 |  |  |
| Our DFT code | r2scan+rvv10 (spin) | 500 | Y4Mn4C4O12N4 | 12.362 | 61 | −40435.52063 | 8.8553 11.2520 |  |  |
| Our DFT code | r2scan+rvv10 (spin) | 500 | Y4Mn4C4O12N4 | 12.612 | 61 | −40435.46099 | 8.5426 10.9442 |  |  |
| Our DFT code | hse06 (spin) | 500 | Y4Mn4C4O12N4 | 12.117 | 11 | −40367.07253 | 8.1202 12.1178 |  |  |
| Our DFT code | hse06 (spin) | 500 | Y4Mn4C4O12N4 | 12.362 | 11 | −40367.18135 | 7.8114 11.7997 |  |  |
| Our DFT code | hse06 (spin) | 500 | Y4Mn4C4O12N4 | 12.612 | 11 | −40367.20112 | 7.5070 11.4781 |  |  |
